# Searches of neighbouring compositions: LiLaYGe3Se9Cl

DFT here is VASP in r²SCAN+rVV10. “The potential” is a learned interatomic potential.

Li2GeSe3, as DFT relaxed it:
Amm2; a 3.778, b 11.270, c 6.127, α 90.0, β 90.0, γ 90.0
Li 4d 0.000 0.302 0.127
Ge 2b 0.500 0.000 0.128
Se 2a 0.000 0.000 0.386
Se 4e 0.500 0.328 0.423
Li has 5 Se at 2.63–2.70 Å; Ge has 4 Se at 2.31–2.46 Å.

The relaxation of Li2GeSe3 on the coarser k-mesh, printed by the script:
step  energy/eV  volume/Å³  force/(eV/Å)  pressure/GPa  cycles
   1   -69.4236    128.037        0.1777         1.023      11
   2   -69.4285    130.614        0.1672         0.342      12
   3  -69.43254    130.507        0.0304        -0.037      13
   4  -69.43275    130.444        0.0092        -0.022      11

VASP's OSZICAR for Li2GeSe3, on the final 6×4×4 k-mesh:
       N       E                     dE             d eps       ncg     rms          rms(c)
DAV:   1    -0.694397671169E+02   -0.69440E+02   -0.95519E-01  2432   0.979E+00    0.177E+00
DAV:   2    -0.694382439840E+02    0.15231E-02   -0.10502E-01  2792   0.333E+00    0.116E+00
DAV:   3    -0.694401758655E+02   -0.19319E-02   -0.24947E-02  2752   0.189E+00    0.350E-01
DAV:   4    -0.694408450695E+02   -0.66920E-03   -0.52295E-03  2392   0.645E-01    0.152E-01
DAV:   5    -0.694411501488E+02   -0.30508E-03   -0.85697E-04  2608   0.246E-01    0.389E-02
DAV:   6    -0.694412024973E+02   -0.52349E-04   -0.15409E-04  2344   0.638E-02    0.153E-02
DAV:   7    -0.694412275081E+02   -0.25011E-04   -0.18436E-05  2672   0.508E-02    0.587E-03
DAV:   8    -0.694412431205E+02   -0.15612E-04   -0.14179E-06  1560   0.151E-02    0.200E-03
DAV:   9    -0.694412426594E+02    0.46112E-06   -0.45984E-07  1368   0.109E-02
   1 F= -.69441243E+02 E0= -.69441243E+02  d E =-.330430E-40

LiY3GeSe7, as DFT relaxed it:
P63; a 10.183, b 10.183, c 6.181, α 90.0, β 90.0, γ 120.0
Li 2a 0.000 0.000 0.151
Y 6c 0.360 0.216 0.358
Ge 2b 0.333 0.667 0.280
Se 6c 0.148 0.896 0.422
Se 6c 0.479 0.908 0.119
Se 2b 0.333 0.667 0.659
Li has 6 Se at 2.65–2.79 Å; Y has 7 Se at 2.83–3.18 Å; Ge has 4 Se at 2.34–2.37 Å.

The relaxation of LiY3GeSe7 on the coarser k-mesh, printed by the script:
step   energy/eV  volume/Å³  force/(eV/Å)  pressure/GPa  cycles
   1  -393.15087     541.44        0.0483         1.448      12
   2   -393.2075    551.778        0.0683         0.433      14
   3  -393.21353    554.988        0.0159        -0.039      14

VASP's OSZICAR for LiY3GeSe7, on the final 4×3×3 k-mesh:
       N       E                     dE             d eps       ncg     rms          rms(c)
DAV:   1    -0.393369852960E+03   -0.39337E+03   -0.55093E+00  2536   0.988E+00    0.237E+00
DAV:   2    -0.393285315264E+03    0.84538E-01   -0.38476E-01  3496   0.327E+00    0.119E+00
DAV:   3    -0.393264822370E+03    0.20493E-01   -0.19226E-01  2904   0.137E+00    0.121E+00
DAV:   4    -0.393266678467E+03   -0.18561E-02   -0.20596E-02  3512   0.554E-01    0.137E+00
DAV:   5    -0.393266693611E+03   -0.15144E-04   -0.88615E-04  3808   0.113E-01    0.164E+00
DAV:   6    -0.393267488276E+03   -0.79467E-03   -0.51395E-03  2824   0.283E-01    0.570E-01
DAV:   7    -0.393267606469E+03   -0.11819E-03   -0.16507E-03  3256   0.135E-01    0.617E-01
DAV:   8    -0.393267530886E+03    0.75583E-04   -0.70810E-05  2920   0.297E-02    0.545E-01
DAV:   9    -0.393267387348E+03    0.14354E-03   -0.43994E-04  3056   0.662E-02    0.164E-01
DAV:  10    -0.393267399453E+03   -0.12105E-04   -0.12171E-04  2920   0.325E-02    0.680E-02
DAV:  11    -0.393267402839E+03   -0.33863E-05   -0.88398E-06  1704   0.163E-02
   1 F= -.39326740E+03 E0= -.39326740E+03  d E =-.191133E-28

La4Ge3Se12, as DFT relaxed it:
R3c; a 20.390, b 20.390, c 8.392, α 90.0, β 90.0, γ 120.0
La 18b 0.229 0.232 0.456
La 6a 0.000 0.000 0.750
Ge 18b 0.200 0.187 0.898
Se 18b 0.326 0.938 0.266
Se 18b 0.113 0.911 0.240
Se 18b 0.290 0.177 0.741
Se 18b 0.604 0.395 0.335
La has 7 or 9 Se at 3.00–3.58 Å; Ge has 4 Se at 2.35–2.39 Å.

The relaxation of La4Ge3Se12 on the coarser k-mesh, printed by the script:
step   energy/eV  volume/Å³  force/(eV/Å)  pressure/GPa  cycles
   1  -707.52742     988.14        0.0956         1.363      36
   2   -707.5641   1008.032        0.1558         0.503      22
   3  -707.52448   1021.248        0.1344        -0.705      26
   4  -707.60754   1007.175          0.02         0.092      21

VASP's OSZICAR for La4Ge3Se12, on the final 3×3×3 k-mesh:
       N       E                     dE             d eps       ncg     rms          rms(c)
DAV:   1    -0.712312781857E+03   -0.71231E+03   -0.10910E+02  4112   0.115E+02    0.931E+00
DAV:   2    -0.708106981093E+03    0.42058E+01   -0.22581E+01  4020   0.638E+01    0.353E+00
DAV:   3    -0.707695282117E+03    0.41170E+00   -0.55740E+00  4648   0.223E+01    0.836E+00
DAV:   4    -0.707880305232E+03   -0.18502E+00   -0.16953E+00  4896   0.109E+01    0.740E+00
DAV:   5    -0.707961568218E+03   -0.81263E-01   -0.42764E-01  4880   0.634E+00    0.693E+00
DAV:   6    -0.708033913293E+03   -0.72345E-01   -0.18543E-01  4888   0.428E+00    0.686E+00
DAV:   7    -0.708093852994E+03   -0.59940E-01   -0.17413E+00  4496   0.100E+01    0.165E+01
DAV:   8    -0.708632208532E+03   -0.53836E+00   -0.13666E+00  4328   0.101E+01    0.293E+01
DAV:   9    -0.708459521331E+03    0.17269E+00   -0.49366E-01  4792   0.654E+00    0.388E+01
DAV:  10    -0.707866230356E+03    0.59329E+00   -0.10003E+00  4432   0.919E+00    0.387E+01
DAV:  11    -0.707765651966E+03    0.10058E+00   -0.23285E-01  4280   0.613E+00    0.305E+01
DAV:  12    -0.707670928975E+03    0.94723E-01   -0.27840E-01  4480   0.376E+00    0.252E+01
DAV:  13    -0.707627803011E+03    0.43126E-01   -0.13382E-01  4432   0.364E+00    0.192E+01
DAV:  14    -0.707618088607E+03    0.97144E-02   -0.10587E-01  4736   0.206E+00    0.130E+01
DAV:  15    -0.707617140289E+03    0.94832E-03   -0.51650E-02  4896   0.177E+00    0.943E+00
DAV:  16    -0.707616421553E+03    0.71874E-03   -0.66580E-02  4536   0.254E+00    0.623E+00
DAV:  17    -0.707617129993E+03   -0.70844E-03   -0.32949E-02  4896   0.149E+00    0.607E+00
DAV:  18    -0.707619978438E+03   -0.28484E-02   -0.11120E-02  4864   0.116E+00    0.611E+00
DAV:  19    -0.707619020554E+03    0.95788E-03   -0.43723E-03  4576   0.794E-01    0.621E+00
DAV:  20    -0.707620300016E+03   -0.12795E-02   -0.95269E-03  4576   0.105E+00    0.418E+00
DAV:  21    -0.707616749064E+03    0.35510E-02   -0.23505E-02  4648   0.111E+00    0.993E-01
DAV:  22    -0.707616851013E+03   -0.10195E-03   -0.78827E-03  4896   0.859E-01    0.564E-01
DAV:  23    -0.707616849580E+03    0.14337E-05   -0.45135E-03  4600   0.630E-01    0.656E-01
DAV:  24    -0.707616877708E+03   -0.28128E-04   -0.31955E-03  4880   0.448E-01    0.392E-01
DAV:  25    -0.707617081989E+03   -0.20428E-03   -0.75592E-04  4576   0.286E-01    0.363E-01
DAV:  26    -0.707617181946E+03   -0.99957E-04   -0.20243E-03  4736   0.298E-01    0.462E-01
DAV:  27    -0.707617788847E+03   -0.60690E-03   -0.24389E-03  4576   0.355E-01    0.553E-01
DAV:  28    -0.707617461143E+03    0.32770E-03   -0.58403E-04  4288   0.327E-01    0.488E-01
DAV:  29    -0.707617353296E+03    0.10785E-03   -0.38543E-04  4096   0.118E-01    0.384E-01
DAV:  30    -0.707617270610E+03    0.82686E-04   -0.79126E-05  3096   0.130E-01    0.493E-01
DAV:  31    -0.707617010064E+03    0.26055E-03   -0.87742E-04  4560   0.188E-01    0.434E-01
DAV:  32    -0.707616979692E+03    0.30372E-04   -0.43572E-04  4096   0.196E-01    0.242E-01
DAV:  33    -0.707616978636E+03    0.10557E-05   -0.97047E-05  3200   0.103E-01
   1 F= -.70761698E+03 E0= -.70761698E+03  d E =-.742234E-31

LiLaGeSe4, as DFT relaxed it:
Ama2; a 10.449, b 10.290, c 6.650, α 90.0, β 90.0, γ 90.0
Li 4b 0.250 0.672 0.453
La 4a 0.500 0.000 0.520
Ge 4b 0.250 0.279 0.508
Se 4b 0.250 0.085 0.314
Se 4b 0.250 0.944 0.767
Se 8c 0.569 0.731 0.719
Li has 4 Se at 2.56–2.66 Å; La has 8 Se at 3.08–3.19 Å; Ge has 4 Se at 2.34–2.38 Å.

The relaxation of LiLaGeSe4 on the coarser k-mesh, printed by the script:
step   energy/eV  volume/Å³  force/(eV/Å)  pressure/GPa  cycles
   1  -225.19685    350.756        0.1145          1.06      10
   2  -225.21424    357.818        0.1168         0.153      14
   3  -225.21786     357.48        0.0127        -0.033      16

VASP's OSZICAR for LiLaGeSe4, on the final 4×4×3 k-mesh:
       N       E                     dE             d eps       ncg     rms          rms(c)
DAV:   1    -0.225322215936E+03   -0.22532E+03   -0.50003E+00  3584   0.280E+01    0.284E+00
DAV:   2    -0.225222931613E+03    0.99284E-01   -0.72452E-01  3904   0.120E+01    0.228E+00
DAV:   3    -0.225224988663E+03   -0.20571E-02   -0.17598E-01  4032   0.311E+00    0.150E+00
DAV:   4    -0.225225493040E+03   -0.50438E-03   -0.33213E-02  3944   0.211E+00    0.559E-01
DAV:   5    -0.225227195871E+03   -0.17028E-02   -0.78902E-03  4008   0.575E-01    0.456E-01
DAV:   6    -0.225227447619E+03   -0.25175E-03   -0.10095E-03  4024   0.323E-01    0.325E-01
DAV:   7    -0.225227520960E+03   -0.73341E-04   -0.26089E-04  3920   0.186E-01    0.119E-01
DAV:   8    -0.225227531521E+03   -0.10561E-04   -0.90522E-05  3752   0.620E-02    0.421E-02
DAV:   9    -0.225227526376E+03    0.51450E-05   -0.86221E-06  2160   0.362E-02    0.318E-02
DAV:  10    -0.225227518360E+03    0.80157E-05   -0.32417E-06  2016   0.346E-02    0.438E-03
DAV:  11    -0.225227518432E+03   -0.71726E-07   -0.19348E-06  2016   0.341E-02
   1 F= -.22522752E+03 E0= -.22522752E+03  d E =-.125565E-26

Li4GeSe4, as DFT relaxed it:
P42/nmc (origin choice 1); a 8.166, b 8.166, c 6.075, α 90.0, β 90.0, γ 90.0
Li 8f 0.221 0.779 0.000
Ge 2b 0.500 0.500 0.000
Se 8g 0.247 0.000 0.705
Li has 4 Se at 2.56–2.60 Å; Ge has 4 Se at 2.37 Å.

The relaxation of Li4GeSe4 on the coarser k-mesh, printed by the script:
step   energy/eV  volume/Å³  force/(eV/Å)  pressure/GPa  cycles
   1   -192.1717    411.756        0.0254        -0.411      11
   2  -192.17876    403.574        0.0243         0.013      11
   3  -192.18131    405.198        0.0199        -0.094      13
   4  -192.17931     406.48        0.0293        -0.174      15
   5  -192.18193    405.055        0.0042        -0.083      13

VASP's OSZICAR for Li4GeSe4, on the final 4×3×3 k-mesh:
       N       E                     dE             d eps       ncg     rms          rms(c)
DAV:   1    -0.192226824726E+03   -0.19223E+03   -0.26587E+00  1604   0.117E+01    0.324E+00
DAV:   2    -0.192225984508E+03    0.84022E-03   -0.18153E-01  2152   0.366E+00    0.167E+00
DAV:   3    -0.192231555379E+03   -0.55709E-02   -0.41287E-02  2008   0.149E+00    0.549E-01
DAV:   4    -0.192235053386E+03   -0.34980E-02   -0.35104E-03  2192   0.340E-01    0.240E-01
DAV:   5    -0.192235849737E+03   -0.79635E-03   -0.52701E-04  2168   0.154E-01    0.103E-01
DAV:   6    -0.192236250017E+03   -0.40028E-03   -0.11850E-04  1864   0.785E-02    0.227E-02
DAV:   7    -0.192236298027E+03   -0.48010E-04   -0.66551E-06  1208   0.202E-02    0.917E-03
DAV:   8    -0.192236321323E+03   -0.23296E-04   -0.35247E-06   960   0.174E-02    0.424E-03
DAV:   9    -0.192236318270E+03    0.30532E-05   -0.15826E-06   904   0.144E-02
   1 F= -.19223632E+03 E0= -.19223632E+03  d E =-.428806E-39

Y2Se3, as DFT relaxed it:
Pnma; a 11.094, b 4.016, c 10.951, α 90.0, β 90.0, γ 90.0
Y 4c 0.807 0.250 0.997
Y 4c 0.487 0.250 0.187
Se 4c 0.726 0.250 0.304
Se 4c 0.381 0.250 0.944
Se 4c 0.046 0.250 0.874
Y has 7 or 8 Se at 2.87–3.48 Å.

The relaxation of Y2Se3 on the coarser k-mesh, printed by the script:
step   energy/eV  volume/Å³  force/(eV/Å)  pressure/GPa  cycles
   1  -374.28335    493.066         0.058         -0.72      10
   2  -374.28537    483.267        0.0547          0.72      10
   3  -374.29932    487.902        0.0086         0.013      12

VASP's OSZICAR for Y2Se3, on the final 6×2×2 k-mesh:
       N       E                     dE             d eps       ncg     rms          rms(c)
DAV:   1    -0.374463615748E+03   -0.37446E+03   -0.56407E+00  3736   0.764E+00    0.202E+00
DAV:   2    -0.374329431384E+03    0.13418E+00   -0.43791E-01  4488   0.163E+00    0.126E+00
DAV:   3    -0.374321600805E+03    0.78306E-02   -0.76254E-02  4480   0.615E-01    0.171E+00
DAV:   4    -0.374323118336E+03   -0.15175E-02   -0.25412E-03  4920   0.122E-01    0.138E+00
DAV:   5    -0.374322895322E+03    0.22301E-03   -0.18705E-02  4464   0.387E-01    0.686E-01
DAV:   6    -0.374322733888E+03    0.16143E-03   -0.12302E-03  4280   0.952E-02    0.195E-01
DAV:   7    -0.374322733037E+03    0.85091E-06   -0.10940E-04  4528   0.245E-02    0.125E-01
DAV:   8    -0.374322736969E+03   -0.39325E-05   -0.22923E-05  3568   0.125E-02
   1 F= -.37432274E+03 E0= -.37432274E+03  d E =-.124270E-12

LiYSe2, as DFT relaxed it:
R-3m; a 4.049, b 4.049, c 19.334, α 90.0, β 90.0, γ 120.0
Li 3b 0.667 0.333 0.833
Y 3a 0.000 0.000 0.000
Se 6c 0.000 0.000 0.751
Li has 6 Se at 2.83 Å; Y has 6 Se at 2.85 Å.

The relaxation of LiYSe2 on the coarser k-mesh, printed by the script:
step  energy/eV  volume/Å³  force/(eV/Å)  pressure/GPa  cycles
   1  -60.33042     92.125        0.0451        -0.418      12
   2  -60.32877     90.295        0.0443         0.518      10
   3  -60.33131     91.489        0.0064         0.038      11

VASP's OSZICAR for LiYSe2, on the final 7×7×4 k-mesh:
       N       E                     dE             d eps       ncg     rms          rms(c)
DAV:   1    -0.605089305495E+02   -0.60509E+02   -0.12545E+00  3648   0.663E+00    0.320E+00
DAV:   2    -0.603436096530E+02    0.16532E+00   -0.29790E-01  3496   0.255E+00    0.126E+00
DAV:   3    -0.603380264018E+02    0.55833E-02   -0.43636E-02  4048   0.108E+00    0.383E-01
DAV:   4    -0.603385726680E+02   -0.54627E-03   -0.55811E-03  4240   0.333E-01    0.306E-01
DAV:   5    -0.603384868944E+02    0.85774E-04   -0.40931E-04  4512   0.129E-01    0.751E-02
DAV:   6    -0.603384483293E+02    0.38565E-04   -0.13962E-04  5200   0.656E-02    0.664E-02
DAV:   7    -0.603384438791E+02    0.44502E-05   -0.82249E-06  3932   0.133E-02    0.106E-02
DAV:   8    -0.603384341306E+02    0.97486E-05   -0.26500E-06  3848   0.972E-03    0.259E-02
DAV:   9    -0.603384330979E+02    0.10326E-05   -0.31627E-07  2212   0.312E-03
   1 F= -.60338433E+02 E0= -.60338433E+02  d E =-.215621E-47

The lowest states of the two searches for LiLaGeSe4, in the potential:
group   atoms  Å³/atom  meV/atom
Ama2       14    25.05       0.0
Ama2       14    25.05       0.0
Cm         28    25.00       1.5
Pm         28    25.00       1.6
Pm         28    25.02       3.3
C2         28    25.00       6.2
Pm         14    25.00       6.6
Pm         14    24.99       6.6
Pm         28    25.00       7.0
Pm         28    25.00       7.0
Pm         14    25.01       7.3
P4/nbm     14    25.71       8.7

The lowest of them:
Ama2; a 10.392, b 10.223, c 6.603, α 90.0, β 90.0, γ 90.0
Li 4b 0.250 0.674 0.454
La 4a 0.500 0.000 0.520
Ge 4b 0.250 0.280 0.509
Se 4b 0.250 0.086 0.313
Se 4b 0.250 0.945 0.766
Se 8c 0.569 0.730 0.719
Li has 4 Se at 2.54–2.65 Å; La has 8 Se at 3.06–3.16 Å; Ge has 4 Se at 2.32–2.37 Å.

The lowest states of the two searches for LiYGeSe4, in the potential:
group    atoms  Å³/atom  meV/atom
Pnma        28    25.39       0.0
Pnma        28    25.39       0.0
Ama2        14    23.23       1.6
Ama2        14    23.23       1.6
P212121     28    24.38       2.0
P212121     28    24.38       2.0
Pm          28    23.17       3.2
P21         14    24.48       4.1
P21         14    24.48       4.1
P21/c       28    24.48       4.5
P21         28    25.21       4.8
P4/nbm      14    23.88       5.3

The lowest of them:
Pnma; a 13.518, b 8.208, c 6.409, α 90.0, β 90.0, γ 90.0
Li 4c 0.235 0.250 0.003
Y 4b 0.000 0.500 0.500
Ge 4c 0.408 0.250 0.602
Se 4c 0.402 0.250 0.235
Se 4c 0.074 0.250 0.764
Se 8d 0.330 0.478 0.743
Li has 6 Se at 2.66–2.85 Å; Y has 6 Se at 2.84–2.87 Å; Ge has 4 Se at 2.34–2.39 Å.

The lowest states of the two searches for La2GeSe5, in the potential:
group   atoms  Å³/atom  meV/atom
P-4n2      16    26.33       0.0
Pnma       32    25.05       2.9
P2         32    26.34       4.7
P2         32    26.13       5.1
P2         32    26.14       7.6
Cmc21      32    25.00       8.0
P-421m     16    26.34       9.4
Pnma       32    24.97      11.3
P1         24    26.09      26.0
P1         24    26.52      27.0
C2         32    24.90      27.6
P1         24    26.55      33.4

The lowest of them:
P-4n2; a 10.028, b 10.028, c 4.190, α 90.0, β 90.0, γ 90.0
La 4f 0.156 0.344 0.250
Ge 2b 0.500 0.500 0.000
Se 8i 0.324 0.613 0.249
Se 2d 0.500 0.000 0.250
La has 8 Se at 3.04–3.17 Å; Ge has 4 Se at 2.34 Å.

The lowest states of the two searches for Y2GeSe5, in the potential:
group  atoms  Å³/atom  meV/atom
P-1       16    25.57       0.0
Cmcm      16    23.28       6.2
Cmcm      16    23.29       6.2
Cmc21     16    23.66      17.9
Cmc21     16    23.66      17.9
Pm        32    23.39      35.0
Cm        32    23.38      35.1
P1        32    23.54      35.3
P1        32    23.38      35.6
P1        32    23.38      35.6
C2/m      16    23.74      35.7
P1        32    25.47      38.7

The lowest of them:
P-1; a 6.837, b 7.197, c 8.704, α 98.6, β 104.5, γ 91.4
Y 2i 0.075 0.912 0.259
Y 2i 0.267 0.573 0.662
Ge 2i 0.230 0.327 0.144
Se 2i 0.058 0.233 0.494
Se 2i 0.708 0.691 0.110
Se 2i 0.450 0.106 0.260
Se 2i 0.657 0.395 0.667
Se 2i 0.888 0.208 0.080
Y has 7 Se at 2.81–3.08 Å; Ge has 4 Se at 2.34–2.38 Å.

The lowest states of the two searches for LaYGeSe5, in the potential:
group  atoms  Å³/atom  meV/atom
P-1       16    26.36       0.0
P-1       16    26.36       0.0
P1        32    26.52       5.4
P-1       32    26.63       5.8
P1        32    26.61       6.2
P1        32    26.61       6.2
P1        32    26.54       7.1
P1        32    26.45       7.4
P1        32    26.52       7.6
P1        32    26.50       7.7
P1        32    26.51       7.8
P1        32    26.51       8.0

The lowest of them:
P-1; a 7.086, b 7.312, c 8.770, α 98.4, β 110.0, γ 90.1
La 2i 0.208 0.923 0.306
Y 2i 0.439 0.587 0.736
Ge 2i 0.283 0.189 0.840
Se 2i 0.937 0.597 0.301
Se 2i 0.380 0.700 0.060
Se 2i 0.816 0.791 0.928
Se 2i 0.180 0.902 0.666
Se 2i 0.558 0.732 0.498
La has 8 Se at 2.96–3.52 Å; Y has 7 Se at 2.84–3.01 Å; Ge has 4 Se at 2.34–2.38 Å.

The lowest states of the two searches for LaYGe2Se7, in the potential:
group  atoms  Å³/atom  meV/atom
P-1       22    25.92       0.0
P-1       22    25.92       0.0
P1        22    26.00       2.2
P1        22    26.00       2.2
P-1       22    26.11       4.5
P-1       22    26.11       4.5
P1        22    26.03       7.2
P1        22    26.03      10.7
P1        44    26.72      11.3
P-1       22    26.20      11.3
P21       22    26.80      11.6
P1        44    26.77      12.8

The lowest of them:
P-1; a 7.193, b 8.844, c 9.205, α 81.2, β 89.3, γ 80.2
La 2i 0.364 0.272 0.049
Y 2i 0.729 0.804 0.409
Ge 2i 0.163 0.779 0.171
Ge 2i 0.200 0.683 0.622
Se 2i 0.094 0.188 0.315
Se 2i 0.242 0.623 0.989
Se 2i 0.115 0.612 0.391
Se 2i 0.417 0.913 0.183
Se 2i 0.422 0.848 0.622
Se 2i 0.628 0.561 0.280
Se 2i 0.860 0.918 0.128
La has 8 Se at 3.05–3.36 Å; Y has 7 Se at 2.82–3.05 Å; Ge has 4 Se at 2.33–2.42 Å.

The lowest states of the two searches for La4Ge3Se12, in the potential:
group  atoms  Å³/atom  meV/atom
R3c       38    26.00       0.0
P1        38    26.20      36.0
P1        38    26.29      41.1
P1        38    26.34      45.2
P1        38    26.07      45.7
P1        38    26.00      48.0
P-1       38    26.59      59.5
P1        19    26.48      62.6
P1        19    26.53      62.8
P1        38    26.39      69.3
P1        38    26.59      72.5
P1        38    26.81      76.7

The lowest of them:
R3c; a 20.261, b 20.261, c 8.339, α 90.0, β 90.0, γ 120.0
La 18b 0.896 0.566 0.791
La 6a 0.000 0.000 0.749
Ge 18b 0.866 0.520 0.232
Se 18b 0.658 0.604 0.933
Se 18b 0.445 0.578 0.907
Se 18b 0.956 0.510 0.073
Se 18b 0.605 0.396 0.334
La has 7 or 9 Se at 2.98–3.52 Å; Ge has 4 Se at 2.34–2.37 Å.

The lowest states of the two searches for La3Ge2Se8Cl, in the potential:
group  atoms  Å³/atom  meV/atom
P21/c     56    27.24       0.0
P21/c     56    27.24       0.0
P-1       28    27.26       2.3
P-1       28    27.26       2.3
P-1       56    27.16       3.2
P-1       56    27.16       3.2
P-1       56    27.17       3.4
P1        56    27.18      16.3
P1        56    27.09      19.2
P1        56    27.09      19.5
P1        56    27.57      20.0
P1        28    26.53      23.1

The lowest of them:
P21/c; a 11.579, b 8.080, c 18.373, α 90.0, β 117.4, γ 90.0
La 4e 0.249 0.845 0.507
La 4e 0.963 0.159 0.784
La 4e 0.512 0.404 0.691
Ge 4e 0.637 0.992 0.654
Ge 4e 0.866 0.565 0.843
Se 4e 0.998 0.297 0.636
Se 4e 0.029 0.842 0.568
Se 4e 0.301 0.606 0.716
Se 4e 0.799 0.475 0.707
Se 4e 0.509 0.770 0.653
Se 4e 0.183 0.418 0.864
Se 4e 0.318 0.110 0.639
Se 4e 0.466 0.696 0.944
Cl 4e 0.287 0.501 0.527
La has 7 to 9 Se/Cl at 2.81–3.27 Å; Ge has 4 Se at 2.32–2.36 Å.

The lowest states of the two searches for LaGeSe3Cl, in the potential:
group  atoms  Å³/atom  meV/atom
Pnma      24    27.47       0.0
Pnma      24    27.46       0.0
P21/m     24    26.66       1.8
Cmc21     12    26.84      14.8
Cmc21     12    26.83      14.8
Pm        24    27.95      19.3
Pm        24    27.95      19.3
Pmc21     24    27.20      22.0
Pmc21     24    27.21      22.0
P2/m      24    27.95      24.8
P21/m     12    28.15      29.9
P-1       24    27.22      31.9

The lowest of them:
Pnma; a 12.077, b 3.928, c 13.896, α 90.0, β 90.0, γ 90.0
La 4c 0.673 0.750 0.099
Ge 4c 0.615 0.750 0.755
Se 4c 0.527 0.750 0.905
Se 4c 0.937 0.750 0.159
Se 4c 0.806 0.750 0.765
Cl 4c 0.723 0.750 0.491
La has 8 Se/Cl at 2.78–3.30 Å; Ge has 4 Se at 2.30–2.47 Å.

The lowest states of the two searches for LiY3GeSe7, in the potential:
group  atoms  Å³/atom  meV/atom
P63       24    22.56       0.0
P63       24    22.57       0.0
P1        24    23.45      37.2
P1        24    23.45      37.2
Cm        24    23.41      39.4
P1        24    23.39      47.1
P1        24    23.39      47.1
P1        24    23.45      51.5
P1        24    23.44      51.5
P1        24    22.82      61.2
P1        24    22.82      61.2
P1        24    22.89      61.8

The lowest of them:
P63; a 10.138, b 10.138, c 6.083, α 90.0, β 90.0, γ 120.0
Li 2a 0.000 0.000 0.646
Y 6c 0.359 0.218 0.862
Ge 2b 0.333 0.667 0.784
Se 6c 0.151 0.897 0.914
Se 6c 0.481 0.908 0.621
Se 2b 0.333 0.667 0.166
Li has 6 Se at 2.65–2.77 Å; Y has 7 Se at 2.82–3.13 Å; Ge has 4 Se at 2.32–2.36 Å.

The lowest states of the two searches for La12Ge5Se14Cl, in the potential:
group  atoms  Å³/atom  meV/atom
P1        64    26.62       0.0
P1        64    26.62       4.2
P1        64    26.64       5.4
P1        64    26.72      20.4
P1        64    26.82      20.7
P1        64    26.84      21.1
P1        32    27.26      36.2
P1        64    27.08      37.0
P1        64    27.46      37.2
P1        64    27.36      38.8
P1        32    27.47      39.6
P1        64    27.42      40.8

The lowest of them:
P1; a 8.238, b 9.276, c 24.956, α 94.4, β 90.1, γ 116.2
La 0.545 0.325 0.082
La 0.398 0.534 0.892
La 0.708 0.158 0.421
La 0.961 0.663 0.419
La 0.899 0.534 0.891
La 0.005 0.752 0.736
La 0.182 0.116 0.228
La 0.357 0.955 0.583
La 0.787 0.812 0.074
La 0.044 0.330 0.075
La 0.106 0.456 0.584
La 0.211 0.171 0.434
La 0.399 0.034 0.910
La 0.913 0.062 0.935
La 0.464 0.663 0.431
La 0.934 0.614 0.235
La 0.250 0.239 0.739
La 0.753 0.240 0.736
La 0.438 0.610 0.230
La 0.510 0.755 0.739
La 0.691 0.110 0.234
La 0.610 0.456 0.584
La 0.290 0.818 0.064
La 0.857 0.955 0.581
Ge 0.765 0.766 0.832
Ge 0.338 0.386 0.332
Ge 0.674 0.636 0.330
Ge 0.018 0.274 0.832
Ge 0.708 0.022 0.833
Ge 0.594 0.874 0.330
Ge 0.084 0.904 0.329
Ge 0.075 0.018 0.833
Ge 0.990 0.176 0.330
Ge 0.640 0.513 0.983
Se 0.245 0.729 0.832
Se 0.985 0.711 0.597
Se 0.168 0.076 0.103
Se 0.409 0.140 0.331
Se 0.536 0.307 0.832
Se 0.854 0.369 0.329
Se 0.247 0.702 0.329
Se 0.481 0.703 0.577
Se 0.668 0.074 0.106
Se 0.130 0.486 0.704
Se 0.054 0.356 0.197
Se 0.807 0.851 0.197
Se 0.375 0.988 0.703
Se 0.039 0.833 0.976
Se 0.842 0.922 0.463
Se 0.605 0.424 0.465
Se 0.311 0.279 0.979
Se 0.557 0.835 0.976
Se 0.340 0.924 0.464
Se 0.082 0.427 0.465
Se 0.733 0.278 0.980
Se 0.620 0.488 0.704
Se 0.563 0.354 0.202
Se 0.875 0.987 0.699
Se 0.415 0.584 0.106
Se 0.733 0.208 0.596
Se 0.232 0.205 0.575
Se 0.934 0.588 0.108
Cl 0.152 0.542 0.981
Cl 0.310 0.858 0.198
La has 4 to 8 Se/Cl at 2.93–3.63 Å; Ge has 1 to 8 Se/Cl at 2.50–4.39 Å (uncounted ones from 3.33).

The lowest states of the two searches for Li2GeSe3, in the potential:
group  atoms  Å³/atom  meV/atom
Amm2       6    21.34       0.0
Amm2       6    21.34       0.0
Cc        12    23.00       2.8
Cc        12    22.99       2.8
P1        24    23.09       3.2
Cc        12    22.87       3.7
Cc        12    22.87       3.7
P1        24    23.07       4.5
Fdd2      24    22.93       4.5
Fdd2      24    22.93       4.5
P1        24    23.00       4.5
P1        18    23.05       5.3

The lowest of them:
Amm2; a 3.737, b 11.214, c 6.110, α 90.0, β 90.0, γ 90.0
Li 4d 0.000 0.303 0.873
Ge 2b 0.500 0.000 0.872
Se 2a 0.000 0.000 0.615
Se 4e 0.500 0.328 0.576
Li has 5 Se at 2.62–2.68 Å; Ge has 4 Se at 2.30–2.44 Å.
